# Ordering by a cluster expansion and Monte Carlo: Hf8GaMo4

DFT here is VASP in r²SCAN+rVV10.

## The cells

The lattice of Hf8GaMo4 (F3), in its primitive cell (Å, degrees and fractional coordinates), with the shared sites' fillings Mo 0.333, Hf 0.667
P1; a 5.419, b 5.449, c 10.291, α 76.5, β 82.3, γ 60.4
Mo/Hf 0.972 0.373 0.269
Mo/Hf 0.340 0.728 0.255
Mo/Hf 0.000 0.633 0.731
Mo/Hf 0.662 0.241 0.851
Mo/Hf 0.764 0.884 0.427
Mo/Hf 0.651 0.115 0.155
Mo/Hf 0.363 0.939 0.739
Mo/Hf 0.166 0.669 0.005
Mo/Hf 0.665 0.681 0.002
Mo/Hf 0.155 0.179 0.995
Mo/Hf 0.280 0.360 0.486
Mo/Hf 0.757 0.336 0.578
Ga 0.251 0.870 0.498

The last line of VASP's OSZICAR on the fine mesh, in eV for the primitive cell
O1, 13 atoms: 1 F= -.49936739E+03 E0= -.49933963E+03  d E =-.555218E-01
O2, 13 atoms: 1 F= -.49859671E+03 E0= -.49857498E+03  d E =-.434504E-01
O3, 13 atoms: 1 F= -.49852380E+03 E0= -.49850294E+03  d E =-.417155E-01
O4, 13 atoms: 1 F= -.49852359E+03 E0= -.49850269E+03  d E =-.417895E-01
O5, 13 atoms: 1 F= -.49850120E+03 E0= -.49847304E+03  d E =-.563307E-01
O6, 13 atoms: 1 F= -.49842941E+03 E0= -.49839908E+03  d E =-.606556E-01
O7, 13 atoms: 1 F= -.49837106E+03 E0= -.49834364E+03  d E =-.548563E-01
O8, 13 atoms: 1 F= -.49836521E+03 E0= -.49833466E+03  d E =-.610848E-01
O9, 13 atoms: 1 F= -.49834002E+03 E0= -.49831183E+03  d E =-.563720E-01
O10, 13 atoms: 1 F= -.49832623E+03 E0= -.49830900E+03  d E =-.344454E-01
O11, 13 atoms: 1 F= -.49832583E+03 E0= -.49830858E+03  d E =-.344891E-01
O12, 13 atoms: 1 F= -.49833660E+03 E0= -.49830770E+03  d E =-.578171E-01
O13, 13 atoms: 1 F= -.49832297E+03 E0= -.49829508E+03  d E =-.557732E-01
O14, 26 atoms: 1 F= -.99644140E+03 E0= -.99638331E+03  d E =-.116189E+00
O15, 13 atoms: 1 F= -.49803991E+03 E0= -.49801210E+03  d E =-.556066E-01
O16, 13 atoms: 1 F= -.49799567E+03 E0= -.49796472E+03  d E =-.619189E-01
O17, 13 atoms: 1 F= -.49787576E+03 E0= -.49784463E+03  d E =-.622564E-01
O18, 26 atoms: 1 F= -.99571563E+03 E0= -.99566314E+03  d E =-.104981E+00
O19, 13 atoms: 1 F= -.49779285E+03 E0= -.49776781E+03  d E =-.500925E-01
O20, 13 atoms: 1 F= -.49775683E+03 E0= -.49772917E+03  d E =-.553158E-01
O21, 13 atoms: 1 F= -.49768062E+03 E0= -.49765640E+03  d E =-.484442E-01
O22, 13 atoms: 1 F= -.49765912E+03 E0= -.49763282E+03  d E =-.525842E-01
O23, 13 atoms: 1 F= -.49765662E+03 E0= -.49762983E+03  d E =-.535703E-01
O24, 13 atoms: 1 F= -.49761175E+03 E0= -.49758807E+03  d E =-.473752E-01
O25, 26 atoms: 1 F= -.99511498E+03 E0= -.99505999E+03  d E =-.109984E+00
O26, 13 atoms: 1 F= -.49749854E+03 E0= -.49746595E+03  d E =-.651635E-01
O27, 13 atoms: 1 F= -.49745307E+03 E0= -.49742994E+03  d E =-.462575E-01
O28, 13 atoms: 1 F= -.49745308E+03 E0= -.49742982E+03  d E =-.465350E-01
O29, 13 atoms: 1 F= -.49744871E+03 E0= -.49741840E+03  d E =-.606338E-01
O30, 13 atoms: 1 F= -.49744839E+03 E0= -.49741815E+03  d E =-.604749E-01
O31, 26 atoms: 1 F= -.99487367E+03 E0= -.99482760E+03  d E =-.921319E-01
O32, 13 atoms: 1 F= -.49735492E+03 E0= -.49733040E+03  d E =-.490320E-01
O33, 13 atoms: 1 F= -.49735702E+03 E0= -.49732481E+03  d E =-.644178E-01
O34, 13 atoms: 1 F= -.49731498E+03 E0= -.49729700E+03  d E =-.359584E-01
O35, 13 atoms: 1 F= -.49728615E+03 E0= -.49726745E+03  d E =-.373869E-01
O36, 13 atoms: 1 F= -.49729019E+03 E0= -.49725686E+03  d E =-.666629E-01
O37, 13 atoms: 1 F= -.49723131E+03 E0= -.49720710E+03  d E =-.484104E-01
O38, 13 atoms: 1 F= -.49712976E+03 E0= -.49709948E+03  d E =-.605468E-01
O39, 13 atoms: 1 F= -.49711228E+03 E0= -.49708662E+03  d E =-.513215E-01
O40, 13 atoms: 1 F= -.49698098E+03 E0= -.49695778E+03  d E =-.464078E-01
O41, 13 atoms: 1 F= -.49697084E+03 E0= -.49694296E+03  d E =-.557697E-01
O42, 13 atoms: 1 F= -.49688231E+03 E0= -.49685541E+03  d E =-.537982E-01
O43, 13 atoms: 1 F= -.49685278E+03 E0= -.49682534E+03  d E =-.548856E-01
O44, 13 atoms: 1 F= -.49676396E+03 E0= -.49673497E+03  d E =-.579812E-01
O45, 13 atoms: 1 F= -.49673821E+03 E0= -.49670987E+03  d E =-.566834E-01

Orderings in DFT, in meV per atom from the lowest. Those without an earlier name are named O with their rank
| Ordering | Atoms | Space group | Volume (Å³/atom) | Gap in r²SCAN+rVV10 (eV) | DFT | Predicted with it left out |
| --- | --- | --- | --- | --- | --- | --- |
| O1 | 13 | P1 | 19.22 | 0.000 | 0.00 | 26.16 |
| O2 | 13 | P1 | 19.37 | 0.000 | 58.82 | 66.65 |
| O3 | 13 | P1 | 19.29 | 0.000 | 64.36 | 68.65 |
| O4 | 13 | P1 | 19.29 | 0.000 | 64.38 | 55.95 |
| O5 | 13 | P1 | 19.28 | 0.000 | 66.66 | 90.17 |
| O6 | 13 | P1 | 19.28 | 0.000 | 72.35 | 87.89 |
| O7 | 13 | P1 | 19.21 | 0.000 | 76.61 | 80.86 |
| O8 | 13 | P1 | 19.21 | 0.000 | 77.31 | 103.20 |
| O9 | 13 | P1 | 19.24 | 0.000 | 79.06 | 78.19 |
| O10 | 13 | P1 | 19.36 | 0.000 | 79.28 | 91.95 |
| O11 | 13 | P1 | 19.37 | 0.000 | 79.31 | 96.16 |
| O12 | 13 | P1 | 19.23 | 0.000 | 79.38 | 75.14 |
| O13 | 13 | P1 | 19.15 | 0.000 | 80.35 | 70.91 |
| O14 | 26 | P1 | 19.25 | 0.000 | 88.31 | 75.43 |
| O15 | 13 | P1 | 19.41 | 0.000 | 102.12 | 152.40 |
| O16 | 13 | P1 | 19.24 | 0.000 | 105.76 | 140.39 |
| O17 | 13 | P1 | 19.39 | 0.000 | 115.00 | 121.65 |
| O18 | 26 | P1 | 19.34 | 0.000 | 116.00 | 137.29 |
| O19 | 13 | C2 | 19.55 | 0.000 | 120.91 | 207.93 |
| O20 | 13 | P1 | 19.32 | 0.000 | 123.88 | 111.09 |
| O21 | 13 | P1 | 19.33 | 0.000 | 129.48 | 126.66 |
| O22 | 13 | P1 | 19.35 | 0.000 | 131.29 | 127.95 |
| O23 | 13 | P1 | 19.35 | 0.000 | 131.52 | 129.88 |
| O24 | 13 | P1 | 19.31 | 0.000 | 134.74 | 133.50 |
| O25 | 26 | P1 | 19.49 | 0.000 | 139.20 | 149.42 |
| O26 | 13 | P1 | 19.42 | 0.000 | 144.13 | 166.91 |
| O27 | 13 | P1 | 19.29 | 0.000 | 146.90 | 140.25 |
| O28 | 13 | P1 | 19.29 | 0.000 | 146.91 | 132.99 |
| O29 | 13 | P1 | 19.37 | 0.000 | 147.79 | 163.13 |
| O30 | 13 | P1 | 19.38 | 0.000 | 147.81 | 156.12 |
| O31 | 26 | P1 | 19.37 | 0.000 | 148.14 | 137.77 |
| O32 | 13 | C2 | 19.26 | 0.000 | 154.56 | 118.30 |
| O33 | 13 | P1 | 19.35 | 0.000 | 154.99 | 183.64 |
| O34 | 13 | P1 | 19.36 | 0.000 | 157.13 | 139.59 |
| O35 | 13 | P1 | 19.33 | 0.000 | 159.40 | 142.17 |
| O36 | 13 | P1 | 19.28 | 0.000 | 160.21 | 122.07 |
| O37 | 13 | P1 | 19.61 | 0.000 | 164.04 | 144.87 |
| O38 | 13 | P1 | 19.39 | 0.000 | 172.32 | 139.23 |
| O39 | 13 | P1 | 19.37 | 0.000 | 173.31 | 150.54 |
| O40 | 13 | P1 | 19.42 | 0.000 | 183.22 | 156.57 |
| O41 | 13 | P1 | 19.42 | 0.000 | 184.36 | 172.05 |
| O42 | 13 | P1 | 19.28 | 0.000 | 191.09 | 152.77 |
| O43 | 13 | P1 | 19.47 | 0.000 | 193.41 | 169.34 |
| O44 | 13 | P1 | 19.38 | 0.000 | 200.36 | 197.52 |
| O45 | 13 | P1 | 19.45 | 0.000 | 202.29 | 166.83 |

## The lowest new orderings as DFT relaxed them

O1: a 5.277, b 5.306, c 10.569, α 96.0, β 97.3, γ 119.8
Hf 0.621 0.620 0.262
Hf 0.939 0.278 0.253
Hf 0.365 0.382 0.737
Hf 0.090 0.766 0.855
Hf 0.354 0.098 0.422
Hf 0.226 0.891 0.146
Hf 0.695 0.047 0.738
Mo 0.155 0.329 0.999
Mo 0.654 0.333 0.999
Mo 0.657 0.833 0.999
Mo 0.361 0.616 0.490
Hf 0.917 0.646 0.581
Ga 0.883 0.106 0.500
Energy 0.00 meV per atom.

O2: a 5.373, b 5.340, c 10.413, α 77.6, β 84.2, γ 59.6
Hf 0.028 0.365 0.252
Hf 0.369 0.697 0.248
Hf 0.977 0.644 0.744
Hf 0.643 0.248 0.860
Hf 0.755 0.904 0.396
Mo 0.681 0.098 0.136
Hf 0.321 0.950 0.757
Mo 0.161 0.675 0.003
Mo 0.668 0.673 0.002
Mo 0.162 0.172 0.003
Hf 0.277 0.362 0.504
Hf 0.756 0.375 0.582
Ga 0.228 0.894 0.495
Energy 58.82 meV per atom.

O3: a 5.321, b 5.341, c 10.445, α 77.2, β 84.7, γ 60.0
Hf 0.008 0.385 0.255
Hf 0.348 0.728 0.251
Hf 0.967 0.651 0.736
Hf 0.629 0.255 0.849
Hf 0.782 0.874 0.413
Hf 0.661 0.119 0.141
Mo 0.311 0.958 0.754
Mo 0.154 0.687 0.992
Mo 0.662 0.679 0.996
Mo 0.154 0.183 0.994
Hf 0.305 0.334 0.507
Hf 0.788 0.342 0.585
Ga 0.256 0.860 0.510
Energy 64.36 meV per atom.

O4: a 5.336, b 5.342, c 10.442, α 77.2, β 82.6, γ 59.8
Hf 0.967 0.392 0.261
Mo 0.311 0.741 0.243
Hf 0.008 0.618 0.742
Hf 0.661 0.230 0.856
Hf 0.788 0.881 0.412
Hf 0.629 0.127 0.148
Hf 0.348 0.934 0.747
Mo 0.154 0.673 0.003
Mo 0.662 0.669 0.002
Mo 0.154 0.169 0.005
Hf 0.305 0.372 0.491
Hf 0.782 0.355 0.585
Ga 0.256 0.895 0.487
Energy 64.38 meV per atom.

O5: a 5.475, b 5.432, c 10.470, α 70.7, β 73.8, γ 59.4
Hf 0.894 0.406 0.279
Mo 0.230 0.764 0.232
Hf 0.087 0.607 0.739
Hf 0.700 0.262 0.860
Hf 0.819 0.836 0.465
Hf 0.584 0.125 0.177
Hf 0.385 0.964 0.727
Mo 0.142 0.687 0.008
Hf 0.644 0.701 0.002
Mo 0.138 0.198 0.010
Mo 0.336 0.355 0.443
Hf 0.757 0.284 0.588
Ga 0.311 0.868 0.453
Energy 66.66 meV per atom.

O6: a 5.480, b 5.436, c 10.368, α 74.8, β 75.3, γ 58.1
Hf 0.885 0.427 0.280
Mo 0.229 0.785 0.231
Hf 0.038 0.595 0.741
Hf 0.660 0.221 0.859
Mo 0.855 0.871 0.439
Hf 0.581 0.132 0.177
Hf 0.388 0.921 0.734
Hf 0.125 0.678 0.004
Mo 0.625 0.677 0.010
Mo 0.118 0.183 0.008
Hf 0.354 0.359 0.466
Hf 0.818 0.332 0.585
Ga 0.350 0.875 0.448
Energy 72.35 meV per atom.

O7: a 5.346, b 5.371, c 10.464, α 75.8, β 81.3, γ 59.0
Hf 0.001 0.372 0.264
Hf 0.346 0.721 0.253
Hf 0.024 0.613 0.736
Mo 0.684 0.235 0.855
Hf 0.736 0.904 0.429
Hf 0.667 0.109 0.144
Hf 0.363 0.958 0.736
Hf 0.178 0.672 0.993
Mo 0.680 0.669 0.996
Mo 0.179 0.169 0.997
Mo 0.240 0.391 0.486
Hf 0.714 0.349 0.593
Ga 0.216 0.894 0.502
Energy 76.61 meV per atom.

O8: a 5.372, b 5.247, c 10.431, α 82.0, β 76.4, γ 60.9
Hf 0.834 0.539 0.265
Hf 0.177 0.885 0.252
Hf 0.078 0.567 0.737
Mo 0.696 0.218 0.855
Mo 0.851 0.787 0.483
Hf 0.564 0.207 0.145
Hf 0.418 0.904 0.736
Mo 0.131 0.717 0.994
Hf 0.630 0.715 0.996
Mo 0.129 0.219 0.995
Hf 0.356 0.281 0.429
Hf 0.808 0.258 0.593
Ga 0.354 0.758 0.502
Energy 77.31 meV per atom.

O9: a 5.388, b 5.294, c 10.566, α 73.4, β 80.9, γ 60.0
Hf 0.025 0.374 0.261
Hf 0.351 0.703 0.260
Hf 0.062 0.608 0.746
Hf 0.729 0.217 0.853
Hf 0.670 0.977 0.404
Mo 0.694 0.078 0.142
Hf 0.398 0.936 0.733
Mo 0.211 0.646 0.001
Hf 0.707 0.643 0.003
Mo 0.210 0.147 0.003
Mo 0.144 0.430 0.512
Hf 0.651 0.373 0.569
Ga 0.173 0.923 0.496
Energy 79.06 meV per atom.

O10: a 5.341, b 5.324, c 10.423, α 78.8, β 85.2, γ 60.0
Mo 0.006 0.407 0.250
Hf 0.346 0.745 0.250
Hf 0.984 0.628 0.737
Hf 0.650 0.241 0.855
Hf 0.773 0.856 0.409
Hf 0.655 0.138 0.146
Hf 0.329 0.942 0.752
Mo 0.159 0.684 0.002
Mo 0.665 0.680 0.003
Mo 0.159 0.181 0.002
Hf 0.291 0.343 0.492
Hf 0.770 0.344 0.581
Ga 0.238 0.868 0.503
Energy 79.28 meV per atom.

O11: a 5.331, b 5.324, c 10.422, α 78.9, β 83.7, γ 60.2
Hf 0.984 0.399 0.260
Hf 0.329 0.740 0.245
Mo 0.005 0.597 0.747
Hf 0.655 0.217 0.851
Hf 0.770 0.897 0.416
Hf 0.650 0.120 0.142
Hf 0.346 0.919 0.747
Mo 0.159 0.670 0.996
Mo 0.665 0.665 0.994
Mo 0.159 0.167 0.995
Hf 0.291 0.378 0.506
Hf 0.773 0.381 0.588
Ga 0.238 0.905 0.494
Energy 79.31 meV per atom.

O12: a 5.340, b 5.289, c 10.416, α 77.0, β 82.7, γ 60.8
Hf 0.991 0.376 0.264
Hf 0.327 0.726 0.251
Hf 0.039 0.613 0.738
Mo 0.694 0.226 0.855
Hf 0.736 0.901 0.428
Hf 0.661 0.109 0.144
Hf 0.363 0.961 0.737
Mo 0.179 0.669 0.995
Hf 0.682 0.666 0.994
Mo 0.178 0.168 0.996
Mo 0.242 0.392 0.485
Hf 0.716 0.352 0.594
Ga 0.216 0.897 0.502
Energy 79.38 meV per atom.

O13: a 5.335, b 5.283, c 10.481, α 77.1, β 87.5, γ 60.1
Hf 0.053 0.352 0.270
Hf 0.387 0.675 0.273
Hf 0.921 0.669 0.716
Hf 0.615 0.263 0.826
Hf 0.742 0.953 0.412
Hf 0.696 0.081 0.142
Hf 0.265 0.970 0.755
Mo 0.160 0.663 0.995
Hf 0.663 0.663 0.998
Mo 0.159 0.166 0.997
Mo 0.307 0.353 0.540
Mo 0.792 0.362 0.554
Ga 0.265 0.885 0.504
Energy 80.35 meV per atom.

O14: a 5.327, b 9.247, c 10.515, α 103.0, β 97.0, γ 90.5
Hf 0.336 0.314 0.269
Hf 0.838 0.475 0.272
Hf 0.688 0.690 0.738
Hf 0.203 0.543 0.837
Hf 0.397 0.660 0.430
Hf 0.812 0.112 0.142
Hf 0.201 0.852 0.735
Mo 0.510 0.323 0.999
Hf 0.017 0.321 0.998
Hf 0.738 0.583 0.003
Mo 0.690 0.446 0.529
Mo 0.201 0.462 0.564
Ga 0.919 0.695 0.506
Hf 0.820 0.816 0.267
Hf 0.335 0.982 0.252
Hf 0.190 0.171 0.731
Mo 0.745 0.039 0.853
Hf 0.893 0.183 0.425
Hf 0.281 0.626 0.149
Hf 0.693 0.332 0.744
Mo 0.015 0.833 0.995
Mo 0.510 0.834 0.995
Mo 0.287 0.073 0.993
Mo 0.173 0.938 0.480
Hf 0.682 0.969 0.590
Ga 0.405 0.199 0.500
Energy 88.31 meV per atom.

O15: a 5.513, b 5.612, c 10.024, α 71.3, β 83.0, γ 59.3
Hf 0.171 0.318 0.290
Hf 0.514 0.630 0.264
Hf 0.869 0.710 0.715
Hf 0.541 0.311 0.824
Hf 0.852 0.909 0.375
Mo 0.579 0.138 0.118
Mo 0.227 0.007 0.769
Hf 0.045 0.727 0.997
Mo 0.565 0.724 0.965
Hf 0.062 0.193 0.035
Mo 0.376 0.298 0.542
Hf 0.860 0.296 0.547
Ga 0.364 0.795 0.542
Energy 102.12 meV per atom.

O16: a 5.370, b 5.420, c 10.412, α 70.3, β 87.5, γ 62.3
Hf 0.090 0.348 0.272
Hf 0.425 0.657 0.291
Hf 0.876 0.718 0.712
Hf 0.571 0.302 0.810
Hf 0.799 0.929 0.410
Hf 0.666 0.072 0.131
Mo 0.217 0.011 0.757
Mo 0.113 0.694 0.973
Hf 0.629 0.674 0.999
Hf 0.130 0.174 0.001
Mo 0.339 0.324 0.545
Mo 0.833 0.329 0.541
Ga 0.338 0.823 0.540
Energy 105.76 meV per atom.

## Every temperature

Canonical Monte Carlo (mchammer), cooling 16 boxes of 6×6×4 cells with 1728 shared sites, for about 178 kept sweeps at each temperature. Energies are from the lowest ordering in DFT, and ± is the standard error over the boxes. Vibrations are left out. The random limit has 187.71 meV per atom (± 16.27 over refits, for its height over the lowest ordering's fitted energy), and an entropy of 0.5876 k per atom, from which the rest is integrated. Its error grows on cooling, and can take it below zero
| T (K) | Energy (meV/atom) | Heat capacity (k per shared site) | Entropy (k/atom) | Free energy (meV/atom) |
| --- | --- | --- | --- | --- |
| 40000 | 178.55 ± 0.12 | 0.003 ± 0.000 | 0.5862 | −1842.12 |
| 16000 | 162.97 ± 0.11 | 0.019 ± 0.001 | 0.5783 | −634.39 |
| 9000 | 142.83 ± 0.12 | 0.061 ± 0.002 | 0.5580 | −289.95 |
| 6000 | 121.70 ± 0.13 | 0.120 ± 0.005 | 0.5240 | −149.21 |
| 4000 | 95.49 ± 0.13 | 0.205 ± 0.009 | 0.4606 | −63.28 |
| 3000 | 75.48 ± 0.10 | 0.279 ± 0.012 | 0.3929 | −26.09 |
| 2589 | 65.73 ± 0.05 | 0.305 ± 0.006 | 0.3522 | −12.84 |
| 2489 | 63.19 ± 0.05 | 0.321 ± 0.007 | 0.3406 | −9.85 |
| 2400 | 60.95 ± 0.05 | 0.319 ± 0.006 | 0.3299 | −7.28 |
| 2290 | 58.04 ± 0.05 | 0.335 ± 0.006 | 0.3155 | −4.22 |
| 2191 | 55.39 ± 0.04 | 0.339 ± 0.007 | 0.3018 | −1.59 |
| 2091 | 52.70 ± 0.03 | 0.343 ± 0.006 | 0.2872 | 0.95 |
| 2000 | 50.27 ± 0.03 | 0.340 ± 0.006 | 0.2734 | 3.15 |
| 1892 | 47.24 ± 0.05 | 0.339 ± 0.005 | 0.2553 | 5.61 |
| 1792 | 44.58 ± 0.04 | 0.337 ± 0.009 | 0.2386 | 7.74 |
| 1700 | 42.05 ± 0.05 | 0.331 ± 0.008 | 0.2217 | 9.57 |
| 1593 | 39.36 ± 0.05 | 0.325 ± 0.008 | 0.2028 | 11.53 |
| 1450 | 35.75 ± 0.05 | 0.302 ± 0.017 | 0.1751 | 13.87 |
| 1200 | 30.17 ± 0.07 | 0.237 ± 0.012 | 0.1258 | 17.16 |
| 1050 | 27.46 ± 0.06 | 0.177 ± 0.017 | 0.0977 | 18.61 |
| 900 | 25.22 ± 0.08 | 0.147 ± 0.010 | 0.0709 | 19.72 |
| 780 | 23.76 ± 0.05 | 0.104 ± 0.013 | 0.0507 | 20.35 |
| 680 | 22.79 ± 0.05 | 0.062 ± 0.005 | 0.0352 | 20.73 |
| 600 | 22.25 ± 0.05 | 0.046 ± 0.006 | 0.0254 | 20.94 |
| 520 | 21.81 ± 0.03 | 0.032 ± 0.006 | 0.0161 | 21.09 |
| 450 | 21.53 ± 0.04 | 0.017 ± 0.003 | 0.0095 | 21.16 |
| 390 | 21.37 ± 0.03 | 0.010 ± 0.003 | 0.0051 | 21.20 |
| 340 | 21.31 ± 0.03 | 0.003 ± 0.002 | 0.0029 | 21.22 |
| 300 | 21.27 ± 0.02 | 0.004 ± 0.002 | 0.0014 | 21.23 |
| 260 | 21.22 ± 0.01 | 0.002 ± 0.002 | −0.0003 | 21.23 |
| 225 | 21.22 ± 0.01 | 0.000 ± 0.000 | −0.0005 | 21.23 |
| 195 | 21.21 ± 0.01 | 0.003 ± 0.003 | −0.0007 | 21.23 |
| 170 | 21.21 ± 0.00 | 0.000 ± 0.000 | −0.0012 | 21.23 |
| 145 | 21.21 ± 0.00 | 0.000 ± 0.000 | −0.0012 | 21.22 |
| 125 | 21.21 ± 0.00 | 0.000 ± 0.000 | −0.0012 | 21.22 |
| 105 | 21.21 ± 0.00 | 0.000 ± 0.000 | −0.0012 | 21.22 |
| 90 | 21.21 ± 0.00 | 0.000 ± 0.000 | −0.0012 | 21.22 |
| 75 | 21.21 ± 0.00 | 0.000 ± 0.000 | −0.0012 | 21.21 |
| 62 | 21.21 ± 0.00 | 0.000 ± 0.000 | −0.0012 | 21.21 |
| 50 | 21.21 ± 0.00 | 0.000 ± 0.000 | −0.0012 | 21.21 |
| 40 | 21.21 ± 0.00 | 0.000 ± 0.000 | −0.0012 | 21.21 |

Order of Mo/Hf in those boxes. α is the Warren–Cowley parameter of a shell, with its number of neighbours: negative where unlike neighbours are commoner than by chance. The strongest wave's share of the occupations' variance, and the correlation beyond a quarter of the box along each axis (a root mean square), are near 0 without long-range order. Both leave out the order that comes from each element's preference for kinds of site, which the next table has, so they are also 0 in a crystal that is fully ordered in that way
| T (K) | α at 3.12 Å (12) | α at 3.82 Å (0.667) | α at 4.09 Å (0.5) | α at 4.30 Å (0.167) | α at 4.48 Å (0.333) | Strongest wave | Far along a | Far along b | Far along c |
| --- | --- | --- | --- | --- | --- | --- | --- | --- | --- |
| 40000 | 0.000 | 0.010 | 0.011 | −0.011 | −0.001 | 0.025 | 0.03 | 0.03 | 0.03 |
| 16000 | −0.001 | 0.037 | 0.032 | −0.012 | −0.010 | 0.025 | 0.03 | 0.03 | 0.03 |
| 9000 | −0.002 | 0.061 | 0.049 | −0.048 | −0.033 | 0.024 | 0.03 | 0.03 | 0.02 |
| 6000 | −0.004 | 0.099 | 0.076 | −0.079 | −0.072 | 0.023 | 0.02 | 0.03 | 0.02 |
| 4000 | −0.002 | 0.159 | 0.106 | −0.140 | −0.138 | 0.019 | 0.02 | 0.02 | 0.02 |
| 3000 | 0.001 | 0.206 | 0.148 | −0.205 | −0.223 | 0.017 | 0.02 | 0.02 | 0.02 |
| 2589 | 0.004 | 0.243 | 0.171 | −0.262 | −0.281 | 0.015 | 0.02 | 0.02 | 0.02 |
| 2489 | 0.004 | 0.248 | 0.178 | −0.281 | −0.300 | 0.014 | 0.02 | 0.02 | 0.02 |
| 2400 | 0.005 | 0.255 | 0.188 | −0.295 | −0.314 | 0.014 | 0.02 | 0.02 | 0.02 |
| 2290 | 0.006 | 0.268 | 0.194 | −0.313 | −0.332 | 0.013 | 0.01 | 0.01 | 0.01 |
| 2191 | 0.006 | 0.275 | 0.202 | −0.338 | −0.359 | 0.013 | 0.01 | 0.01 | 0.01 |
| 2091 | 0.007 | 0.284 | 0.212 | −0.364 | −0.386 | 0.012 | 0.01 | 0.01 | 0.01 |
| 2000 | 0.008 | 0.293 | 0.219 | −0.388 | −0.411 | 0.012 | 0.01 | 0.01 | 0.01 |
| 1892 | 0.009 | 0.302 | 0.232 | −0.423 | −0.447 | 0.011 | 0.01 | 0.01 | 0.01 |
| 1792 | 0.009 | 0.311 | 0.242 | −0.456 | −0.480 | 0.010 | 0.01 | 0.01 | 0.01 |
| 1700 | 0.010 | 0.318 | 0.252 | −0.492 | −0.515 | 0.010 | 0.01 | 0.01 | 0.01 |
| 1593 | 0.010 | 0.326 | 0.261 | −0.531 | −0.555 | 0.009 | 0.01 | 0.01 | 0.01 |
| 1450 | 0.011 | 0.337 | 0.274 | −0.606 | −0.628 | 0.008 | 0.01 | 0.01 | 0.01 |
| 1200 | 0.010 | 0.352 | 0.290 | −0.761 | −0.778 | 0.006 | 0.01 | 0.01 | 0.01 |
| 1050 | 0.008 | 0.360 | 0.293 | −0.864 | −0.877 | 0.005 | 0.01 | 0.01 | 0.01 |
| 900 | 0.006 | 0.369 | 0.292 | −0.971 | −0.980 | 0.004 | 0.00 | 0.00 | 0.00 |
| 780 | 0.004 | 0.384 | 0.284 | −1.058 | −1.064 | 0.002 | 0.00 | 0.00 | 0.00 |
| 680 | 0.003 | 0.395 | 0.277 | −1.124 | −1.128 | 0.002 | 0.00 | 0.00 | 0.00 |
| 600 | 0.002 | 0.405 | 0.271 | −1.165 | −1.166 | 0.001 | 0.00 | 0.00 | 0.00 |
| 520 | 0.001 | 0.417 | 0.264 | −1.200 | −1.201 | 0.001 | 0.00 | 0.00 | 0.00 |
| 450 | 0.001 | 0.425 | 0.258 | −1.223 | −1.223 | 0.000 | 0.00 | 0.00 | 0.00 |
| 390 | 0.000 | 0.431 | 0.255 | −1.236 | −1.236 | 0.000 | 0.00 | 0.00 | 0.00 |
| 340 | 0.000 | 0.433 | 0.253 | −1.242 | −1.242 | 0.000 | 0.00 | 0.00 | 0.00 |
| 300 | 0.000 | 0.435 | 0.252 | −1.245 | −1.245 | 0.000 | 0.00 | 0.00 | 0.00 |
| 260 | 0.000 | 0.437 | 0.250 | −1.249 | −1.249 | 0.000 | 0.00 | 0.00 | 0.00 |
| 225 | 0.000 | 0.437 | 0.250 | −1.249 | −1.249 | 0.000 | 0.00 | 0.00 | 0.00 |
| 195 | 0.000 | 0.437 | 0.250 | −1.249 | −1.249 | 0.000 | 0.00 | 0.00 | 0.00 |
| 170 | 0.000 | 0.438 | 0.250 | −1.250 | −1.250 | 0.000 | 0.00 | 0.00 | 0.00 |
| 145 | 0.000 | 0.438 | 0.250 | −1.250 | −1.250 | 0.000 | 0.00 | 0.00 | 0.00 |
| 125 | 0.000 | 0.438 | 0.250 | −1.250 | −1.250 | 0.000 | 0.00 | 0.00 | 0.00 |
| 105 | 0.000 | 0.438 | 0.250 | −1.250 | −1.250 | 0.000 | 0.00 | 0.00 | 0.00 |
| 90 | 0.000 | 0.438 | 0.250 | −1.250 | −1.250 | 0.000 | 0.00 | 0.00 | 0.00 |
| 75 | 0.000 | 0.438 | 0.250 | −1.250 | −1.250 | 0.000 | 0.00 | 0.00 | 0.00 |
| 62 | 0.000 | 0.438 | 0.250 | −1.250 | −1.250 | 0.000 | 0.00 | 0.00 | 0.00 |
| 50 | 0.000 | 0.438 | 0.250 | −1.250 | −1.250 | 0.000 | 0.00 | 0.00 | 0.00 |
| 40 | 0.000 | 0.438 | 0.250 | −1.250 | −1.250 | 0.000 | 0.00 | 0.00 | 0.00 |

The three sizes side by side, as 4×4×2 / 6×4×2 / 6×6×4 cells, with about 2667 / 1588 / 178 kept sweeps at each temperature. A larger box whose energy stays above a smaller one's may have fallen out of equilibrium, and its entropy is then too high
| T (K) | Energy (meV/atom) | Heat capacity (k per shared site) | Strongest wave of Mo/Hf |
| --- | --- | --- | --- |
| 40000 | 178.55 / 178.45 / 178.55 | 0.00 / 0.00 / 0.00 | 0.09 / 0.07 / 0.02 |
| 16000 | 162.67 / 162.70 / 162.97 | 0.02 / 0.02 / 0.02 | 0.09 / 0.07 / 0.02 |
| 9000 | 142.53 / 142.68 / 142.83 | 0.06 / 0.06 / 0.06 | 0.09 / 0.06 / 0.02 |
| 6000 | 121.48 / 121.81 / 121.70 | 0.12 / 0.12 / 0.12 | 0.08 / 0.06 / 0.02 |
| 4000 | 95.47 / 95.52 / 95.49 | 0.21 / 0.22 / 0.21 | 0.07 / 0.05 / 0.02 |
| 3000 | 75.34 / 75.38 / 75.48 | 0.29 / 0.28 / 0.28 | 0.06 / 0.04 / 0.02 |
| 2589 | 65.57 / 65.54 / 65.73 | 0.32 / 0.32 / 0.30 | 0.05 / 0.04 / 0.01 |
| 2489 | 63.02 / 63.10 / 63.19 | 0.33 / 0.33 / 0.32 | 0.05 / 0.04 / 0.01 |
| 2400 | 60.68 / 60.76 / 60.95 | 0.32 / 0.33 / 0.32 | 0.05 / 0.04 / 0.01 |
| 2290 | 57.85 / 57.95 / 58.04 | 0.33 / 0.33 / 0.33 | 0.05 / 0.03 / 0.01 |
| 2191 | 55.19 / 55.37 / 55.39 | 0.34 / 0.34 / 0.34 | 0.05 / 0.03 / 0.01 |
| 2091 | 52.50 / 52.50 / 52.70 | 0.35 / 0.34 / 0.34 | 0.04 / 0.03 / 0.01 |
| 2000 | 49.99 / 50.08 / 50.27 | 0.35 / 0.34 / 0.34 | 0.04 / 0.03 / 0.01 |
| 1892 | 47.13 / 47.18 / 47.24 | 0.34 / 0.34 / 0.34 | 0.04 / 0.03 / 0.01 |
| 1792 | 44.37 / 44.50 / 44.58 | 0.34 / 0.34 / 0.34 | 0.04 / 0.03 / 0.01 |
| 1700 | 42.03 / 41.96 / 42.05 | 0.33 / 0.33 / 0.33 | 0.03 / 0.02 / 0.01 |
| 1593 | 39.22 / 39.14 / 39.36 | 0.33 / 0.32 / 0.32 | 0.03 / 0.02 / 0.01 |
| 1450 | 35.65 / 35.72 / 35.75 | 0.29 / 0.30 / 0.30 | 0.03 / 0.02 / 0.01 |
| 1200 | 30.07 / 30.20 / 30.17 | 0.24 / 0.25 / 0.24 | 0.02 / 0.01 / 0.01 |
| 1050 | 27.41 / 27.41 / 27.46 | 0.22 / 0.20 / 0.18 | 0.02 / 0.01 / 0.00 |
| 900 | 25.06 / 25.14 / 25.22 | 0.16 / 0.17 / 0.15 | 0.01 / 0.01 / 0.00 |
| 780 | 23.64 / 23.74 / 23.76 | 0.14 / 0.13 / 0.10 | 0.01 / 0.01 / 0.00 |
| 680 | 22.59 / 22.75 / 22.79 | 0.10 / 0.11 / 0.06 | 0.00 / 0.00 / 0.00 |
| 600 | 22.07 / 22.15 / 22.25 | 0.08 / 0.08 / 0.05 | 0.00 / 0.00 / 0.00 |
| 520 | 21.59 / 21.69 / 21.81 | 0.05 / 0.06 / 0.03 | 0.00 / 0.00 / 0.00 |
| 450 | 21.31 / 21.35 / 21.53 | 0.02 / 0.03 / 0.02 | 0.00 / 0.00 / 0.00 |
| 390 | 21.24 / 21.30 / 21.37 | 0.01 / 0.02 / 0.01 | 0.00 / 0.00 / 0.00 |
| 340 | 21.23 / 21.22 / 21.31 | 0.01 / 0.00 / 0.00 | 0.00 / 0.00 / 0.00 |
| 300 | 21.21 / 21.21 / 21.27 | 0.00 / 0.00 / 0.00 | 0.00 / 0.00 / 0.00 |
| 260 | 21.21 / 21.21 / 21.22 | 0.00 / 0.00 / 0.00 | 0.00 / 0.00 / 0.00 |
| 225 | 21.21 / 21.21 / 21.22 | 0.00 / 0.00 / 0.00 | 0.00 / 0.00 / 0.00 |
| 195 | 21.21 / 21.21 / 21.21 | 0.00 / 0.00 / 0.00 | 0.00 / 0.00 / 0.00 |
| 170 | 21.21 / 21.21 / 21.21 | 0.00 / 0.00 / 0.00 | 0.00 / 0.00 / 0.00 |
| 145 | 21.21 / 21.21 / 21.21 | 0.00 / 0.00 / 0.00 | 0.00 / 0.00 / 0.00 |
| 125 | 21.21 / 21.21 / 21.21 | 0.00 / 0.00 / 0.00 | 0.00 / 0.00 / 0.00 |
| 105 | 21.21 / 21.21 / 21.21 | 0.00 / 0.00 / 0.00 | 0.00 / 0.00 / 0.00 |
| 90 | 21.21 / 21.21 / 21.21 | 0.00 / 0.00 / 0.00 | 0.00 / 0.00 / 0.00 |
| 75 | 21.21 / 21.21 / 21.21 | 0.00 / 0.00 / 0.00 | 0.00 / 0.00 / 0.00 |
| 62 | 21.21 / 21.21 / 21.21 | 0.00 / 0.00 / 0.00 | 0.00 / 0.00 / 0.00 |
| 50 | 21.21 / 21.21 / 21.21 | 0.00 / 0.00 / 0.00 | 0.00 / 0.00 / 0.00 |
| 40 | 21.21 / 21.21 / 21.21 | 0.00 / 0.00 / 0.00 | 0.00 / 0.00 / 0.00 |

Further known sources of error: the form of the fit or interpolation.
